# Phonons of Al2PNO4 in DFT: Al5N3P2O12

Calculated with VASP (r²SCAN+rVV10) and phonopy.

## The displacements

| Run | Atom | Displacement (Å) | Energy above the undisplaced cell (meV) | Restoring force over displacement (eV/Å²) | Electronic steps |
| --- | --- | --- | --- | --- | --- |
| 1 | N 1 | 0.0080 0.0125 0.0133 | 5.54 | 21.784 | 11 |
| 2 | N 1 | 0.0200 0.0000 0.0000 | 10.62 | 52.178 | 10 |
| 3 | O 13 | 0.0080 0.0125 0.0133 | 2.09 | 9.591 | 10 |
| 4 | O 13 | −0.0080 −0.0125 0.0133 | 7.60 | 38.743 | 11 |
| 5 | O 13 | 0.0200 0.0000 0.0000 | 3.23 | 16.176 | 10 |
| 6 | O 37 | 0.0080 0.0125 0.0133 | 6.74 | 33.088 | 10 |
| 7 | O 37 | −0.0080 −0.0125 0.0133 | 2.24 | 11.230 | 10 |
| 8 | O 37 | 0.0200 0.0000 0.0000 | 4.69 | 24.449 | 11 |
| 9 | Al 61 | 0.0080 0.0125 0.0133 | 4.68 | 23.293 | 11 |
| 10 | Al 61 | −0.0080 −0.0125 0.0133 | 5.02 | 23.352 | 11 |
| 11 | Al 61 | 0.0200 0.0000 0.0000 | 6.63 | 32.308 | 11 |
| 12 | P 85 | 0.0080 0.0125 0.0133 | 9.73 | 49.767 | 11 |
| 13 | P 85 | 0.0200 0.0000 0.0000 | 12.99 | 64.045 | 11 |
| 14 | N 1 | −0.0080 −0.0125 −0.0133 | 3.77 | 22.879 | 11 |
| 15 | O 13 | −0.0080 −0.0125 −0.0133 | 2.11 | 9.529 | 11 |
| 16 | O 13 | 0.0080 0.0125 −0.0133 | 7.87 | 36.793 | 11 |
| 17 | O 13 | −0.0200 0.0000 0.0000 | 3.62 | 16.189 | 11 |
| 18 | O 37 | −0.0080 −0.0125 −0.0133 | 6.91 | 33.247 | 11 |
| 19 | O 37 | 0.0080 0.0125 −0.0133 | 2.59 | 11.043 | 11 |
| 20 | O 37 | −0.0200 0.0000 0.0000 | 5.47 | 24.441 | 10 |
| 21 | Al 61 | −0.0080 −0.0125 −0.0133 | 4.75 | 21.830 | 11 |
| 22 | Al 61 | 0.0080 0.0125 −0.0133 | 4.77 | 23.691 | 11 |
| 23 | Al 61 | −0.0200 0.0000 0.0000 | 6.67 | 32.310 | 10 |
| 24 | P 85 | −0.0080 −0.0125 −0.0133 | 10.94 | 51.787 | 11 |
| 25 | N 1 | −0.0200 0.0000 0.0000 | 10.62 | 52.177 | 11 |
| 26 | P 85 | −0.0200 0.0000 0.0000 | 12.99 | 64.044 | 11 |

## The run that the report quotes

```
DAV:   5    -0.903959300711E+03    0.78335E-02   -0.26439E-02   984   0.611E-01    0.247E-01
DAV:   6    -0.903959192529E+03    0.10818E-03   -0.63977E-03  1024   0.248E-01    0.299E-01
DAV:   7    -0.903959065598E+03    0.12693E-03   -0.16424E-04  1032   0.552E-02    0.101E-01
DAV:   8    -0.903959003604E+03    0.61994E-04   -0.75578E-05  1000   0.372E-02    0.518E-02
DAV:   9    -0.903958973621E+03    0.29983E-04   -0.23357E-05   944   0.153E-02    0.188E-02
DAV:  10    -0.903958965656E+03    0.79652E-05   -0.15489E-06   496   0.696E-03    0.806E-03
DAV:  11    -0.903958965600E+03    0.55676E-07   -0.24165E-06   472   0.453E-03
   1 F= -.90395897E+03 E0= -.90395897E+03  d E =-.360477E-27
```

```
  FREE ENERGIE OF THE ION-ELECTRON SYSTEM (eV)
  ---------------------------------------------------
  free  energy   TOTEN  =      -903.95896560 eV

  energy  without entropy=     -903.95896560  energy(sigma->0) =     -903.95896560
 POSITION                                       TOTAL-FORCE (eV/Angst)
 -----------------------------------------------------------------------------------
      0.00000      0.00000     13.58167         0.420591     -0.000207      0.096860
      8.22424      0.00000     13.58167         0.374123     -0.000199     -0.210404
      5.48282      0.00000     13.58167        -0.046891      0.000145     -0.072765
      2.74141      0.00000     13.58167        -0.046636      0.000136     -0.071779
      0.00000     -0.00000      9.03658         0.002875     -0.000688     -0.068422
      8.22424     -0.00000      9.03658         0.002758     -0.000690     -0.076083
      5.48282     -0.00000      9.03658        -0.002817      0.000657     -0.075801
      2.74141     -0.00000      9.03658        -0.002792      0.000654     -0.068594
      0.00000     -0.00000      4.49149         0.004678     -0.000708     -0.074606
      8.22424     -0.00000      4.49149         0.004680     -0.000692     -0.069854
      5.48282     -0.00000      4.49149        -0.004679      0.000644     -0.069533
      2.74141     -0.00000      4.49149        -0.004688      0.000636     -0.074922
      4.11212      1.22902      2.65267         0.005416     -0.014726      0.010112
      1.37071      1.22902      2.65267         0.006484     -0.017344     -0.001376
      9.59494      1.22902      2.65267         0.021141     -0.017610      0.010437
      6.85353      1.22902      2.65267         0.005233     -0.015306      0.021883
      4.11212      1.22902     11.74285        -0.009415     -0.015428      0.009795
      1.37071      1.22902     11.74285        -0.017317     -0.044978      0.045875
      9.59494      1.22902     11.74285         0.147330     -0.019092      0.012818
      6.85353      1.22902     11.74285        -0.017536      0.012552     -0.025174
      4.11212      1.22902      7.19776         0.009026     -0.013450      0.008976
      1.37071      1.22902      7.19776         0.011082     -0.018396      0.012145
      9.59494      1.22902      7.19776         0.010369     -0.019579      0.011425
      6.85353      1.22902      7.19776         0.008009     -0.013229      0.008326
      9.59494     -1.22902     11.74285         0.128092      0.017774      0.011782
      6.85353     -1.22902     11.74285        -0.036408     -0.012368     -0.025174
      4.11212     -1.22902     11.74285        -0.028649      0.016970      0.010752
      1.37071     -1.22902     11.74285        -0.036923      0.045141      0.045876
      9.59494     -1.22902      7.19776        -0.008873      0.012803      0.008933
      6.85353     -1.22902      7.19776        -0.008203      0.014032      0.008249
      4.11212     -1.22902      7.19776        -0.010235      0.018961      0.011438
      1.37071     -1.22902      7.19776        -0.011219      0.019139      0.012036
      9.59494     -1.22902      2.65267         0.001859      0.014912      0.010004
      6.85353     -1.22902      2.65267        -0.012817      0.015166      0.021836
      4.11212     -1.22902      2.65267        -0.013890      0.017774      0.010312
      1.37071     -1.22902      2.65267        -0.014034      0.017172     -0.001427
     -1.37071     -2.79274      9.92169         0.018411     -0.019742      0.007473
      6.85353     -2.79274      9.92169         0.022997     -0.027147     -0.000012
      4.11212     -2.79274      9.92169         0.018343     -0.016251      0.011385
      1.37071     -2.79274      9.92169         0.017950     -0.008498      0.019640
     -1.37071     -2.79274      5.37660         0.015550     -0.022690      0.009424
      6.85353     -2.79274      5.37660         0.026073     -0.022270      0.011458
      4.11212     -2.79274      5.37660         0.024784     -0.013821      0.008641
      1.37071     -2.79274      5.37660         0.014473     -0.012688      0.009394
      2.74141      3.61115      7.64914         0.037053     -0.018127      0.010355
     10.96565      3.61115      7.64914         0.014922     -0.031769      0.014187
      8.22424      3.61115      7.64914         0.013192     -0.017450      0.008839
      5.48282      3.61115      7.64914         0.012842     -0.003916      0.005236
      4.11212      2.79274      5.37660        -0.014691      0.021832      0.010830
     12.33635      2.79274      5.37660        -0.013702      0.013377      0.008011
      9.59494      2.79274      5.37660        -0.024081      0.013111      0.009985
      6.85353      2.79274      5.37660        -0.025149      0.023110      0.010025
      0.00000     -3.61115      7.64914        -0.026394      0.018219      0.010406
      8.22424     -3.61115      7.64914        -0.024671      0.003899      0.005051
      5.48282     -3.61115      7.64914        -0.002558      0.017504      0.008975
      2.74141     -3.61115      7.64914        -0.026779      0.031763      0.014015
      4.11212      2.79274      9.92169        -0.021227      0.019448      0.007910
     12.33635      2.79274      9.92169        -0.016521      0.008488      0.019366
      9.59494      2.79274      9.92169        -0.021156      0.016242      0.011492
      6.85353      2.79274      9.92169        -0.021669      0.027150     -0.000313
     -1.37070     -4.08224      8.69156         0.011055      0.016546      0.004631
      6.85353     -4.08224      8.69156        -0.010941      0.041779      0.025318
      4.11212     -4.08224      8.69156        -0.009052     -0.014419     -0.025385
      1.37071     -4.08224      8.69156         0.013473      0.004291     -0.010063
      2.74141      2.32165     10.96411         0.017953      0.022963     -0.009577
     10.96565      2.32165     10.96411        -0.019620      0.032262     -0.019256
      8.22424      2.32165     10.96411        -0.016443     -0.006173      0.014854
      5.48283      2.32165     10.96411         0.020035     -0.000532      0.008143
      2.74141      2.32165      6.41902        -0.005395      0.012216     -0.001379
     10.96565      2.32165      6.41902         0.000306      0.023009      0.000805
      8.22424      2.32165      6.41902         0.007018      0.011886     -0.001453
      5.48283      2.32165      6.41902         0.002775      0.000900     -0.003766
     -0.00000     -2.32165     10.96411        -0.019393     -0.030393     -0.017932
      8.22423     -2.32165     10.96411        -0.021355      0.008036      0.016180
      5.48282     -2.32165     10.96411         0.015471     -0.001326      0.006471
      2.74141     -2.32165     10.96411         0.017846     -0.024817     -0.011247
     -0.00000     -2.32165      6.41902         0.004588     -0.012087     -0.001529
      8.22423     -2.32165      6.41902        -0.002160     -0.000955     -0.003829
      5.48282     -2.32165      6.41902        -0.007804     -0.011906     -0.001722
      2.74141     -2.32165      6.41902         0.000400     -0.023053      0.000725
      4.11212      4.08224      8.69157        -0.011481     -0.038506      0.022465
     12.33635      4.08224      8.69157        -0.013348      0.017691     -0.028242
      9.59494      4.08224      8.69157         0.008650     -0.007570     -0.007483
      6.85353      4.08224      8.69157         0.011097     -0.019741      0.007139
      9.61494      0.00000     12.73950        -1.280903      0.000764     -0.000259
      6.85353      0.00000     12.73950         0.199878     -0.000089      0.076137
      4.11212      0.00000     12.73950         0.055915     -0.001019      0.035495
      1.37071      0.00000     12.73950         0.203842     -0.000078     -0.003966
      9.59494     -0.00000      8.19441        -0.008547      0.004202      0.035437
      6.85353     -0.00000      8.19441         0.000595     -0.000303      0.041738
      4.11212     -0.00000      8.19441         0.007507     -0.003785      0.035338
      1.37071     -0.00000      8.19441         0.000454     -0.000287      0.028974
      9.59494      0.00000      3.64932        -0.008580      0.002522      0.035393
      6.85353      0.00000      3.64932         0.000476      0.000104      0.017480
      4.11212      0.00000      3.64932         0.007475     -0.002618      0.035374
      1.37071      0.00000      3.64932         0.000499      0.000136      0.053260
 -----------------------------------------------------------------------------------
    total drift:                                0.000557      0.000958      0.025397
```

## Frequencies at the wave vectors that the supercell holds, in THz

(0.000, −0.333, 0.333): 3.71 4.20 4.54 5.06 6.14 7.80 7.94 8.14 11.00 11.71 12.80 14.47 15.02 15.92 18.88 19.66 20.24 20.60 24.18 24.82 26.24 30.96 31.59 32.05

(0.250, 0.333, 0.167): 4.62 5.48 7.18 7.88 8.92 9.67 10.35 11.21 12.12 12.86 14.00 14.74 15.63 16.59 18.36 19.62 21.81 22.41 23.69 24.08 25.48 29.20 29.54 34.67

(0.250, 0.000, 0.500): 4.70 5.40 6.51 7.70 7.99 10.78 11.08 11.66 12.26 13.01 13.35 14.97 15.56 16.50 17.73 19.68 22.09 22.47 23.60 24.61 25.27 29.10 29.78 35.26

(0.500, 0.000, 0.000): 6.92 7.16 8.16 10.08 10.13 10.21 10.59 10.74 11.10 13.27 13.82 14.91 18.16 18.32 18.85 20.78 22.17 22.30 24.19 24.53 27.64 28.12 28.33 33.40

(0.500, −0.333, 0.333): 6.95 7.66 7.87 8.91 9.26 9.87 11.08 11.22 11.64 12.99 14.23 15.02 18.13 18.43 19.39 20.94 22.06 22.13 24.01 24.22 27.39 28.16 28.20 33.17

Further known sources of error: the phonons' missing dipole–dipole term.
